# Phonons of AlN in DFT: Ta3Al5Te12N2

Calculated with VASP (r²SCAN+rVV10) and phonopy.

## The displacements

| Run | Atom | Displacement (Å) | Energy above the undisplaced cell (meV) | Restoring force over displacement (eV/Å²) | Electronic steps |
| --- | --- | --- | --- | --- | --- |
| 1 | N 1 | −0.0053 −0.0092 0.0170 | 4.44 | 21.402 | 13 |
| 2 | Al 49 | −0.0053 −0.0092 0.0170 | 4.35 | 21.576 | 13 |
| 3 | N 1 | 0.0053 0.0092 −0.0170 | 4.34 | 21.767 | 13 |
| 4 | Al 49 | 0.0053 0.0092 −0.0170 | 4.39 | 21.351 | 13 |

## The run that the report quotes

```
DAV:   7    -0.912903401424E+03    0.61239E-03   -0.11014E-04   864   0.279E-02    0.121E-02
DAV:   8    -0.912903497216E+03   -0.95792E-04   -0.11989E-05   608   0.140E-02    0.544E-02
DAV:   9    -0.912903384171E+03    0.11304E-03   -0.90336E-06   496   0.856E-03    0.150E-02
DAV:  10    -0.912903423294E+03   -0.39123E-04   -0.13339E-06   424   0.648E-03    0.116E-02
DAV:  11    -0.912903405804E+03    0.17490E-04   -0.39212E-06   432   0.639E-03    0.361E-03
DAV:  12    -0.912903417072E+03   -0.11268E-04   -0.11087E-06   400   0.746E-03    0.143E-03
DAV:  13    -0.912903418477E+03   -0.14047E-05   -0.40714E-07   400   0.149E-03
   1 F= -.91290342E+03 E0= -.91290342E+03  d E =-.110286E-15
```

```
  FREE ENERGIE OF THE ION-ELECTRON SYSTEM (eV)
  ---------------------------------------------------
  free  energy   TOTEN  =      -912.90341848 eV

  energy  without entropy=     -912.90341848  energy(sigma->0) =     -912.90341848
 POSITION                                       TOTAL-FORCE (eV/Angst)
 -----------------------------------------------------------------------------------
      1.55632     -9.84113      4.35921        -0.118261     -0.198941      0.365783
      4.65306      0.89548      4.37618         0.010566     -0.003659      0.005879
      7.75511      0.89548      4.37618         0.002027      0.004441     -0.001502
      1.55102     -4.47741      4.37618        -0.000877      0.004506     -0.001527
      4.65306     -4.47741      4.37618         0.002900      0.003966     -0.001510
      7.75511     -4.47741      4.37618         0.009375     -0.005389      0.004438
      0.00000     -7.16386      4.37618        -0.011354      0.009397      0.005808
      3.10204     -7.16386      4.37618         0.012888      0.018619      0.006539
      6.20409     -7.16386      4.37618         0.004302      0.001437     -0.001467
      0.00000     -1.79097      4.37618         0.007101      0.016460      0.003463
      3.10204     -1.79097      4.37618        -0.005873      0.003571      0.004215
      6.20409     -1.79097      4.37618        -0.001053     -0.001973     -0.001356
      1.55102     -9.85031      9.34397        -0.000776     -0.000809     -0.009270
      4.65306     -9.85031      9.34397        -0.003974     -0.000882     -0.008731
     -1.55102     -4.47741      9.34397        -0.000302     -0.001143     -0.009281
      1.55102     -4.47741      9.34397         0.002719     -0.001253     -0.008919
      4.65306     -4.47741      9.34397         0.000456      0.000720     -0.004521
     -1.55102     -9.85031      9.34397         0.002331      0.001808     -0.007365
      0.00000     -7.16386      9.34397         0.000278     -0.004628     -0.008095
      3.10204     -7.16386      9.34397        -0.000254     -0.002570     -0.005932
      6.20409     -7.16386      9.34397         0.000311      0.002353     -0.007271
      0.00000    -12.53675      9.34397         0.003264      0.004762     -0.012720
      3.10204     -1.79097      9.34397        -0.002947      0.001943     -0.008494
      6.20409     -1.79097      9.34397        -0.001390     -0.001366     -0.005623
     -0.00000     -8.95482      1.89228        -0.017494      0.003586     -0.024019
      3.10204     -8.95482      1.89228         0.018875      0.008105     -0.037464
      6.20408      1.79097      1.89228         0.004144      0.000654     -0.003309
     -0.00000     -3.58193      1.89228        -0.000444      0.000584     -0.001247
      3.10204     -3.58193      1.89228         0.000969     -0.000118     -0.002756
      6.20408     -3.58193      1.89228        -0.002216     -0.000865     -0.002127
      7.75510     -0.89548      1.89228        -0.001576      0.002184     -0.003461
      1.55102     -6.26838      1.89228        -0.000568      0.005627     -0.005099
      4.65306     -6.26838      1.89228         0.002706      0.004059     -0.004916
      7.75510     -6.26838      1.89228        -0.001252     -0.001697     -0.001148
      1.55102     -0.89548      1.89228        -0.002277     -0.013355     -0.010986
      4.65306     -0.89548      1.89228         0.001870     -0.003660     -0.002896
     -0.00000     -8.95482      6.86007         0.018096     -0.016531     -0.023604
      3.10204     -8.95482      6.86007        -0.016665     -0.012348     -0.015075
      6.20408     -8.95482      6.86007        -0.000847      0.000993     -0.002743
     -0.00000     -3.58193      6.86007         0.002158      0.004432     -0.004878
      3.10204     -3.58193      6.86007        -0.001665      0.003878     -0.003435
      6.20408     -3.58193      6.86007         0.002870     -0.000103     -0.003339
     -1.55102     -6.26838      6.86007         0.000145     -0.002421     -0.002267
      1.55102     -6.26838      6.86007        -0.000928     -0.001946     -0.001191
      4.65306     -6.26838      6.86007         0.000902     -0.000360     -0.001325
     -1.55102    -11.64127      6.86007         0.005096      0.002321     -0.005131
      1.55102    -11.64127      6.86007        -0.002447      0.027084     -0.032684
      4.65306     -0.89548      6.86007        -0.004128     -0.000123     -0.002904
      1.55102     -9.85031      2.47937         0.013395      0.023354     -0.142118
      4.65306      0.89548      2.47937        -0.013006      0.006598      0.000980
      7.75511      0.89548      2.47937        -0.001356     -0.001051      0.001767
      1.55102     -4.47741      2.47937         0.000155     -0.002789      0.001999
      4.65306     -4.47741      2.47937        -0.000106     -0.001540      0.002477
      7.75511     -4.47741      2.47937         0.008766      0.005492     -0.005190
      0.00000     -7.16386      2.47937         0.003717     -0.010226      0.003342
      3.10204     -7.16386      2.47937        -0.003160     -0.014728      0.005881
      6.20409     -7.16386      2.47937        -0.002593     -0.001304      0.001976
      0.00000     -1.79097      2.47937         0.004750      0.003277     -0.007184
      3.10204     -1.79097      2.47937        -0.003664      0.005499     -0.002659
      6.20409     -1.79097      2.47937         0.000536      0.000922      0.001642
      1.55102     -9.85031      7.44716         0.003546      0.006071      0.027890
      4.65306     -9.85031      7.44716         0.006078     -0.002881      0.004855
     -1.55102     -4.47741      7.44716        -0.001190     -0.000420      0.006488
      1.55102     -4.47741      7.44716         0.000113     -0.002627      0.005889
      4.65306     -4.47741      7.44716        -0.000040     -0.001421      0.004364
     -1.55102     -9.85031      7.44716        -0.008593     -0.004597      0.006485
      0.00000     -7.16386      7.44716         0.001490      0.011298      0.003941
      3.10204     -7.16386      7.44716        -0.000631      0.007295      0.002501
      6.20409     -7.16386      7.44716        -0.001488     -0.000778      0.005373
      0.00000    -12.53675      7.44716        -0.011894     -0.006411      0.009231
      3.10204     -1.79097      7.44716         0.012692     -0.005727      0.006277
      6.20409     -1.79097      7.44716        -0.000012      0.001034      0.004632
     -0.00000     -8.95482      4.96327         0.042586      0.006132     -0.050196
      3.10204     -8.95482      4.96327         0.029740      0.032253     -0.030935
      6.20408      1.79097      4.96327        -0.003082     -0.002686      0.000502
     -0.00000     -3.58193      4.96327         0.000222     -0.007572      0.003348
      3.10204     -3.58193      4.96327         0.000284     -0.004095      0.001953
      6.20408     -3.58193      4.96327        -0.002879      0.001815      0.002200
      7.75510     -0.89548      4.96327         0.003519     -0.000667     -0.000063
      1.55102     -6.26838      4.96327         0.003155     -0.006030     -0.002654
      4.65306     -6.26838      4.96327        -0.007134     -0.002707     -0.000867
      7.75510     -6.26838      4.96327        -0.009164     -0.001730      0.002164
      1.55102     -0.89548      4.96327         0.013496      0.104485     -0.067287
      4.65306     -0.89548      4.96327         0.004448      0.004793     -0.000377
     -0.00000     -8.95482      9.93106        -0.001111      0.001250      0.007720
      3.10204     -8.95482      9.93106         0.002927      0.000590      0.006619
      6.20408     -8.95482      9.93106         0.000484      0.000246      0.013460
     -0.00000     -3.58193      9.93106         0.001365     -0.000927      0.018288
      3.10204     -3.58193      9.93106        -0.002205     -0.002282      0.005750
      6.20408     -3.58193      9.93106        -0.000894      0.001093      0.004311
     -1.55102     -6.26838      9.93106        -0.000893      0.002093      0.009232
      1.55102     -6.26838      9.93106        -0.000373      0.002565      0.004971
      4.65306     -6.26838      9.93106         0.001464     -0.000807      0.005002
     -1.55102    -11.64127      9.93106        -0.000925     -0.002624      0.006837
      1.55102    -11.64127      9.93106        -0.001496     -0.002275      0.010383
      4.65306     -0.89548      9.93106         0.002181      0.001395      0.004257
 -----------------------------------------------------------------------------------
    total drift:                                0.001030      0.001767     -0.108367
```

## Frequencies at the wave vectors that the supercell holds, in THz

(0.000, 0.000, 0.500): 5.45 5.45 5.45 5.45 10.69 10.69 20.34 20.34 20.34 20.34 25.34 25.34

(−0.167, −0.167, 0.167): 6.20 7.19 10.21 11.14 11.98 14.94 19.18 20.52 20.70 20.77 22.48 25.74

(0.167, −0.333, 0.333): 6.64 8.02 9.77 10.37 12.46 14.41 19.58 20.38 20.75 20.76 23.37 25.27

(0.500, 0.000, 0.000): 6.98 9.44 10.62 12.48 15.43 15.97 19.47 20.07 20.56 20.65 22.37 23.01

(0.500, 0.500, 0.500): 8.39 8.39 9.23 9.23 17.48 17.48 20.35 20.35 20.53 20.53 22.33 22.33

(−0.333, −0.333, 0.333): 8.46 8.46 12.24 13.56 16.28 16.28 19.37 19.37 21.44 21.44 21.87 22.30

(−0.333, −0.333, −0.167): 10.01 10.01 11.60 13.94 15.13 15.13 19.61 19.61 21.43 21.43 21.60 22.47
